# Phonons of EuMg in DFT: Eu3LuMg

Calculated with VASP (r²SCAN+rVV10) and phonopy.

## The displacements

| Run | Atom | Displacement (Å) | Energy above the undisplaced cell (meV) | Restoring force over displacement (eV/Å²) | Electronic steps |
| --- | --- | --- | --- | --- | --- |
| 1 | Eu 1 | 0.0141 0.0141 0.0000 | 0.74 | 2.968 | 46 |
| 2 | Mg 17 | 0.0141 0.0141 0.0000 | 0.10 | 2.320 | 93 |
| 3 | Eu 1 | −0.0141 −0.0141 0.0000 | 0.41 | 2.982 | 89 |
| 4 | Mg 17 | −0.0141 −0.0141 0.0000 | 0.25 | 2.349 | 63 |

## The run that the report quotes

```
DAV:  83    -0.689854686459E+03    0.48558E-04   -0.15042E-04 27660   0.902E-02    0.611E-01
DAV:  84    -0.689854747827E+03   -0.61368E-04   -0.94577E-05 25245   0.943E-02    0.689E-01
DAV:  85    -0.689854776933E+03   -0.29106E-04   -0.34725E-05 27075   0.396E-02    0.717E-01
DAV:  86    -0.689854773733E+03    0.32007E-05   -0.93768E-06 23265   0.229E-02    0.711E-01
DAV:  87    -0.689854762744E+03    0.10989E-04   -0.17977E-05 21750   0.432E-02    0.693E-01
DAV:  88    -0.689854765384E+03   -0.26400E-05   -0.28574E-06 18810   0.562E-03    0.697E-01
DAV:  89    -0.689854764570E+03    0.81409E-06   -0.80778E-07 12690   0.115E-02
   1 F= -.68985476E+03 E0= -.68976527E+03  d E =-.178986E+00  mag=   116.3818
```

```
  FREE ENERGIE OF THE ION-ELECTRON SYSTEM (eV)
  ---------------------------------------------------
  free  energy   TOTEN  =      -689.85476457 eV

  energy  without entropy=     -689.67577893  energy(sigma->0) =     -689.76527175
 POSITION                                       TOTAL-FORCE (eV/Angst)
 -----------------------------------------------------------------------------------
     11.97609      3.99203     -3.99203        -0.008377     -0.008377     -0.007389
      7.98406      3.99203      3.99203        -0.000316     -0.001154      0.000189
     11.97609      3.99203      3.99203        -0.000254     -0.000254      0.000424
      7.98406      3.99203     -3.99203        -0.000450     -0.000525     -0.000076
      3.99203      0.00000     -3.99203        -0.001154     -0.000316      0.000189
      7.98406      0.00000     -3.99203        -0.008174     -0.008174      0.008180
      3.99203      0.00000      3.99203        -0.000525     -0.000450     -0.000076
      7.98406      0.00000      3.99203        -0.000136     -0.000136     -0.000669
     11.97609      3.99203      0.00000        -0.000254     -0.000254     -0.000424
     15.96812      3.99203     -0.00000        -0.000450     -0.000525      0.000076
      3.99203      3.99203      0.00000        -0.008377     -0.008377      0.007389
      7.98406      3.99203      0.00000        -0.000316     -0.001154     -0.000189
      3.99203      0.00000      0.00000        -0.000525     -0.000450      0.000076
      7.98406      0.00000      0.00000        -0.000136     -0.000136      0.000669
     11.97609      0.00000     -0.00000        -0.001154     -0.000316     -0.000189
      0.00000      0.00000      0.00000        -0.008174     -0.008174     -0.008180
      9.96594      1.98187     -5.98805         0.042177      0.042177      0.000000
      5.98805      1.99602      1.99602        -0.002279     -0.000258      0.000000
      9.98008      1.99602      1.99602        -0.000949     -0.000949      0.000000
     13.97211      1.99602      1.99602        -0.002692     -0.000030      0.000000
     17.96414      5.98805      1.99602        -0.000258     -0.002279      0.000000
     13.97211      5.98805     -5.98805         0.001891      0.001891      0.000000
      9.98008      5.98805      1.99602        -0.000030     -0.002692      0.000000
     13.97211      5.98805      1.99602         0.000133      0.000133      0.000000
      9.98008      1.99602     -1.99602        -0.000071     -0.000071      0.000156
     13.97211      1.99602     -1.99602         0.001146      0.000667      0.000862
      9.98008      1.99602      5.98805        -0.000071     -0.000071     -0.000156
      5.98805      1.99602     -1.99602         0.001146      0.000667     -0.000862
      9.98008      5.98805     -1.99602         0.000667      0.001146      0.000862
     13.97211      5.98805     -1.99602        -0.001352     -0.001352      0.000637
     17.96414      5.98805     -1.99602         0.000667      0.001146     -0.000862
     13.97211      5.98805      5.98805        -0.001352     -0.001352     -0.000637
 -----------------------------------------------------------------------------------
    total drift:                               -0.000066     -0.000066      0.000000
```

## Frequencies at the wave vectors that the supercell holds, in THz

(0.500, 0.000, 0.500): 0.72 0.72 1.87 4.53 4.53 5.71

(0.250, −0.250, −0.250): 1.73 1.73 1.95 4.92 5.01 5.01

(0.000, 0.000, 0.500): 2.06 2.06 2.27 4.04 5.42 5.42

(0.500, 0.500, 0.500): 2.50 2.50 2.50 4.16 4.16 4.16

Further known sources of error: the electrons' incomplete convergence.
